# The linear electro-optic effect: Li5H2NO2, polymorph S26

The nominal charges in Li5H2NO2 are Li +1, H +1, N -3 and O -2.

The modes are from r²SCAN+rVV10, and the response to a field from r²SCAN, in our DFT code.

A field changes the inverse of ε∞ by r times the field, which is the linear electro-optic effect. In a field too fast for the crystal to change its shape, r has two parts. The electrons' is −4d/n⁴ along a principal axis, from the second-harmonic tensor d that was calculated with the piezoelectricity. In pm/V, with the light's pairs xx, yy, zz, yz, xz and xy as rows and the field along x, y and z as columns, it is:

```
-0.001  -0.002   0.207
 0.001  -0.001   0.206
-0.003   0.003   0.264
 0.090   0.207   0.003
 0.204   0.092  -0.003
-0.002   0.001   0.091
```

The ions' part comes from modes that both carry a dipole p and have a Raman tensor R. A field E moves the mode by p·E/ω², which changes ε∞ by 4πR/V times that. The dipoles and tensors are those calculated for the infrared and Raman spectra. Each mode gives the following to r₄₁, the largest entry of the whole, and to its own largest entry, in pm/V:

| cm⁻¹ | Symmetry | Size of p (e/√amu) | Size of R (Å²/√amu) | To r₄₁ | Its largest |
| --- | --- | --- | --- | --- | --- |
| 78.1 | A | 0.1422 | 0.037 | -0.0085 | 0.0429 |
| 90.0 | A | 0.0290 | 0.277 | -0.0123 | 0.0557 |
| 116.4 | A | 0.1597 | 0.278 | 0.1776 | 0.1776 |
| 131.1 | A | 0.0561 | 0.153 | 0.0332 | 0.0332 |
| 135.9 | A | 0.0946 | 0.309 | 0.0884 | 0.0884 |
| 166.7 | A | 0.0303 | 0.642 | 0.0000 | 0.0401 |
| 176.4 | A | 0.0841 | 0.293 | 0.0008 | 0.0463 |
| 178.8 | A | 0.2116 | 0.277 | 0.0533 | 0.1091 |
| 183.7 | A | 0.1164 | 0.168 | 0.0307 | 0.0307 |
| 194.5 | A | 0.1499 | 0.150 | -0.0124 | 0.0274 |
| 200.8 | A | 0.1694 | 0.136 | -0.0036 | 0.0249 |
| 204.7 | A | 0.1160 | 0.346 | 0.0159 | 0.0330 |
| 209.4 | A | 0.0837 | 0.233 | -0.0137 | 0.0137 |
| 212.9 | A | 0.0569 | 0.209 | 0.0004 | 0.0125 |
| 216.4 | A | 0.2155 | 0.287 | 0.0559 | 0.0559 |
| 220.0 | A | 0.1704 | 0.292 | 0.0608 | 0.0608 |
| 222.0 | A | 0.1091 | 0.127 | 0.0138 | 0.0138 |
| 224.7 | A | 0.1776 | 0.163 | 0.0179 | 0.0258 |
| 228.8 | A | 0.2413 | 0.407 | 0.0176 | 0.1061 |
| 230.2 | A | 0.1661 | 0.454 | -0.0003 | 0.0710 |
| 234.0 | A | 0.1345 | 0.164 | -0.0055 | 0.0183 |
| 236.1 | A | 0.0227 | 0.301 | -0.0001 | 0.0079 |
| 239.4 | A | 0.1150 | 0.238 | -0.0245 | 0.0245 |
| 240.7 | A | 0.0532 | 0.188 | -0.0004 | 0.0078 |
| 241.2 | A | 0.1763 | 0.351 | 0.0105 | 0.0596 |
| 246.2 | A | 0.0416 | 0.222 | 0.0000 | 0.0127 |
| 251.7 | A | 0.2410 | 0.437 | 0.0677 | 0.0677 |
| 253.9 | A | 0.2295 | 0.327 | 0.0447 | 0.0447 |
| 261.9 | A | 0.1835 | 0.811 | 0.0004 | 0.1658 |
| 265.0 | A | 0.0446 | 0.668 | -0.0221 | 0.0221 |
| 270.2 | A | 0.0503 | 0.460 | 0.0022 | 0.0154 |
| 280.2 | A | 0.2035 | 0.384 | 0.0203 | 0.0352 |
| 284.6 | A | 0.2226 | 0.229 | -0.0134 | 0.0234 |
| 287.5 | A | 0.1716 | 0.353 | 0.0440 | 0.0440 |
| 290.2 | A | 0.2956 | 0.260 | -0.0145 | 0.0417 |
| 293.0 | A | 0.0754 | 0.276 | 0.0036 | 0.0121 |
| 297.1 | A | 0.1398 | 0.499 | 0.0159 | 0.0496 |
| 306.3 | A | 0.2051 | 0.352 | -0.0185 | 0.0246 |
| 307.0 | A | 0.3079 | 0.307 | -0.0047 | 0.0556 |
| 311.9 | A | 0.1092 | 0.173 | -0.0051 | 0.0111 |
| 313.8 | A | 0.4188 | 0.161 | -0.0057 | 0.0254 |
| 316.0 | A | 0.2586 | 0.282 | -0.0049 | 0.0424 |
| 320.9 | A | 0.3529 | 0.241 | -0.0205 | 0.0407 |
| 324.1 | A | 0.1387 | 0.182 | 0.0014 | 0.0124 |
| 326.0 | A | 0.1678 | 0.326 | -0.0242 | 0.0242 |
| 329.8 | A | 0.2281 | 0.135 | -0.0024 | 0.0138 |
| 330.6 | A | 0.1541 | 0.255 | 0.0007 | 0.0174 |
| 331.3 | A | 0.2780 | 0.244 | 0.0034 | 0.0249 |
| 335.1 | A | 0.4540 | 0.347 | 0.0314 | 0.0672 |
| 340.0 | A | 0.1518 | 0.247 | 0.0036 | 0.0144 |
| 341.6 | A | 0.2396 | 0.181 | 0.0001 | 0.0231 |
| 344.1 | A | 0.5710 | 0.363 | 0.0260 | 0.0916 |
| 349.8 | A | 0.1983 | 0.513 | -0.0004 | 0.0640 |
| 349.9 | A | 0.2967 | 0.179 | 0.0013 | 0.0226 |
| 352.9 | A | 0.2644 | 0.290 | 0.0021 | 0.0282 |
| 354.0 | A | 0.3166 | 0.367 | 0.0109 | 0.0355 |
| 355.5 | A | 0.1900 | 0.220 | 0.0015 | 0.0226 |
| 359.6 | A | 0.0865 | 0.260 | -0.0024 | 0.0102 |
| 364.8 | A | 0.2930 | 0.257 | -0.0065 | 0.0326 |
| 367.0 | A | 0.4941 | 0.117 | 0.0003 | 0.0227 |
| 370.9 | A | 0.3403 | 0.242 | -0.0070 | 0.0239 |
| 371.3 | A | 0.4280 | 0.229 | -0.0054 | 0.0336 |
| 378.0 | A | 0.3797 | 0.196 | -0.0129 | 0.0363 |
| 379.7 | A | 0.3124 | 0.223 | -0.0005 | 0.0391 |
| 382.0 | A | 0.2287 | 0.233 | -0.0030 | 0.0148 |
| 386.2 | A | 0.2469 | 0.225 | -0.0027 | 0.0225 |
| 386.8 | A | 0.5024 | 0.296 | 0.0181 | 0.0468 |
| 390.1 | A | 0.2706 | 0.151 | 0.0030 | 0.0154 |
| 393.0 | A | 0.1453 | 0.201 | 0.0018 | 0.0075 |
| 395.1 | A | 0.1394 | 0.068 | 0.0012 | 0.0021 |
| 395.2 | A | 0.2328 | 0.218 | 0.0005 | 0.0156 |
| 399.9 | A | 0.3066 | 0.259 | 0.0021 | 0.0234 |
| 400.5 | A | 0.0982 | 0.158 | -0.0021 | 0.0030 |
| 402.9 | A | 0.5051 | 0.206 | -0.0010 | 0.0301 |
| 404.6 | A | 0.0556 | 0.274 | -0.0009 | 0.0057 |
| 408.5 | A | 0.2578 | 0.093 | 0.0017 | 0.0065 |
| 409.7 | A | 0.4836 | 0.173 | 0.0048 | 0.0221 |
| 410.7 | A | 0.3046 | 0.209 | 0.0109 | 0.0201 |
| 413.5 | A | 0.5387 | 0.194 | 0.0018 | 0.0371 |
| 415.5 | A | 0.4785 | 0.218 | -0.0101 | 0.0436 |
| 416.5 | A | 0.5817 | 0.266 | 0.0112 | 0.0464 |
| 420.3 | A | 0.2766 | 0.191 | -0.0007 | 0.0161 |
| 421.1 | A | 0.4770 | 0.278 | 0.0162 | 0.0377 |
| 422.5 | A | 0.2216 | 0.312 | -0.0021 | 0.0212 |
| 424.2 | A | 0.3398 | 0.304 | 0.0090 | 0.0234 |
| 425.9 | A | 0.3184 | 0.211 | 0.0008 | 0.0276 |
| 426.8 | A | 0.3650 | 0.169 | 0.0011 | 0.0124 |
| 428.9 | A | 0.3668 | 0.263 | -0.0075 | 0.0318 |
| 434.6 | A | 0.7142 | 0.393 | -0.0045 | 0.0583 |
| 437.8 | A | 0.7196 | 0.514 | -0.0115 | 0.1009 |
| 441.9 | A | 1.0304 | 0.407 | 0.0449 | 0.0676 |
| 444.4 | A | 0.6612 | 0.240 | 0.0211 | 0.0421 |
| 448.4 | A | 0.8176 | 0.269 | -0.0091 | 0.0460 |
| 450.4 | A | 1.1391 | 0.463 | 0.0014 | 0.1369 |
| 454.0 | A | 0.9533 | 0.208 | -0.0365 | 0.0443 |
| 456.0 | A | 0.5589 | 0.244 | 0.0020 | 0.0240 |
| 457.4 | A | 0.4541 | 0.297 | -0.0047 | 0.0263 |
| 459.6 | A | 0.8557 | 0.316 | -0.0025 | 0.0621 |
| 462.5 | A | 0.7535 | 0.284 | 0.0334 | 0.0493 |
| 465.6 | A | 0.5177 | 0.099 | 0.0012 | 0.0100 |
| 466.8 | A | 1.5073 | 0.368 | 0.0019 | 0.1271 |
| 474.2 | A | 0.4752 | 0.339 | -0.0273 | 0.0312 |
| 481.1 | A | 0.3806 | 0.325 | -0.0013 | 0.0426 |
| 481.7 | A | 1.0526 | 0.305 | 0.0008 | 0.0683 |
| 489.3 | A | 0.5879 | 0.292 | 0.0092 | 0.0408 |
| 497.4 | A | 0.6978 | 0.394 | -0.0205 | 0.0543 |
| 505.5 | A | 0.1601 | 0.808 | 0.0001 | 0.0280 |
| 509.0 | A | 0.9972 | 0.543 | -0.0034 | 0.1644 |
| 515.8 | A | 0.2581 | 0.372 | 0.0024 | 0.0176 |
| 518.0 | A | 0.1050 | 0.537 | -0.0008 | 0.0091 |
| 524.6 | A | 0.5127 | 0.430 | -0.0045 | 0.0377 |
| 526.0 | A | 0.1650 | 0.552 | 0.0000 | 0.0168 |
| 533.6 | A | 0.1423 | 0.830 | 0.0136 | 0.0149 |
| 538.8 | A | 0.4612 | 0.788 | 0.0022 | 0.0555 |
| 540.2 | A | 0.5494 | 0.787 | 0.0268 | 0.0930 |
| 546.0 | A | 0.5635 | 1.034 | -0.0208 | 0.1253 |
| 547.6 | A | 0.2805 | 0.356 | -0.0137 | 0.0137 |
| 552.7 | A | 0.1964 | 0.535 | 0.0116 | 0.0117 |
| 555.8 | A | 0.2881 | 0.727 | 0.0072 | 0.0239 |
| 560.3 | A | 0.4019 | 0.420 | 0.0003 | 0.0279 |
| 562.2 | A | 0.3928 | 0.634 | -0.0028 | 0.0437 |
| 565.0 | A | 0.1845 | 0.572 | -0.0059 | 0.0143 |
| 567.2 | A | 0.1586 | 0.474 | -0.0033 | 0.0096 |
| 572.4 | A | 0.1099 | 0.325 | -0.0025 | 0.0050 |
| 580.7 | A | 0.0546 | 0.344 | -0.0011 | 0.0025 |
| 582.2 | A | 0.0825 | 0.169 | 0.0003 | 0.0016 |
| 584.8 | A | 0.1828 | 0.510 | -0.0129 | 0.0129 |
| 591.3 | A | 0.1128 | 0.345 | -0.0017 | 0.0082 |
| 592.6 | A | 0.1206 | 0.407 | -0.0001 | 0.0084 |
| 595.9 | A | 0.2315 | 0.173 | -0.0003 | 0.0068 |
| 598.4 | A | 0.1531 | 0.238 | 0.0007 | 0.0049 |
| 602.7 | A | 0.1447 | 0.264 | 0.0009 | 0.0053 |
| 607.6 | A | 0.3500 | 0.432 | -0.0212 | 0.0212 |
| 609.1 | A | 0.0596 | 0.429 | 0.0021 | 0.0053 |
| 615.0 | A | 0.1285 | 0.327 | 0.0002 | 0.0056 |
| 618.8 | A | 0.0380 | 0.179 | -0.0004 | 0.0012 |
| 629.2 | A | 0.1453 | 0.624 | 0.0114 | 0.0114 |
| 632.5 | A | 0.1257 | 0.614 | 0.0078 | 0.0078 |
| 634.4 | A | 0.0973 | 0.389 | 0.0002 | 0.0059 |
| 640.8 | A | 0.0506 | 0.429 | 0.0009 | 0.0024 |
| 646.7 | A | 0.2261 | 0.835 | -0.0001 | 0.0403 |
| 657.0 | A | 0.3627 | 1.136 | 0.0000 | 0.0857 |
| 662.1 | A | 0.2082 | 0.326 | 0.0004 | 0.0088 |
| 680.3 | A | 0.1514 | 0.618 | 0.0000 | 0.0123 |
| 683.8 | A | 0.0892 | 0.195 | 0.0007 | 0.0015 |
| 687.0 | A | 0.0375 | 0.309 | -0.0001 | 0.0013 |
| 689.8 | A | 0.0452 | 0.098 | 0.0000 | 0.0005 |
| 701.7 | A | 0.1745 | 0.580 | 0.0000 | 0.0141 |
| 705.7 | A | 0.0543 | 0.420 | 0.0000 | 0.0027 |
| 712.8 | A | 0.0710 | 0.278 | 0.0006 | 0.0020 |
| 719.2 | A | 0.2881 | 0.483 | 0.0046 | 0.0134 |
| 724.3 | A | 0.0604 | 0.464 | 0.0000 | 0.0040 |
| 730.7 | A | 0.0693 | 0.457 | 0.0001 | 0.0045 |
| 732.8 | A | 0.0578 | 0.262 | 0.0000 | 0.0024 |
| 734.8 | A | 0.0751 | 0.252 | 0.0008 | 0.0015 |
| 741.7 | A | 0.0527 | 0.362 | 0.0000 | 0.0027 |
| 791.4 | A | 0.1189 | 0.829 | -0.0001 | 0.0132 |
| 792.0 | A | 0.1036 | 1.024 | -0.0001 | 0.0134 |
| 835.3 | A | 0.1123 | 1.005 | 0.0000 | 0.0106 |
| 1497.3 | A | 0.3073 | 0.829 | 0.0069 | 0.0069 |
| 1552.0 | A | 0.3336 | 1.092 | 0.0000 | 0.0071 |
| 1569.7 | A | 0.0194 | 1.089 | 0.0000 | 0.0005 |
| 1579.3 | A | 0.2031 | 0.986 | 0.0026 | 0.0033 |
| 1604.9 | A | 0.3182 | 1.453 | 0.0000 | 0.0110 |
| 1624.8 | A | 0.2622 | 1.496 | 0.0000 | 0.0083 |
| 3391.5 | A | 0.1513 | 6.871 | -0.0009 | 0.0029 |
| 3392.4 | A | 0.1521 | 8.209 | -0.0006 | 0.0045 |
| 3412.9 | A | 0.1664 | 4.519 | -0.0022 | 0.0028 |
| 3415.0 | A | 0.1217 | 10.713 | -0.0001 | 0.0065 |
| 3447.3 | A | 0.2555 | 5.770 | -0.0027 | 0.0069 |
| 3452.3 | A | 0.0973 | 4.250 | 0.0000 | 0.0020 |
| 3454.4 | A | 0.0144 | 3.195 | 0.0000 | 0.0002 |
| 3459.7 | A | 0.1354 | 10.837 | 0.0000 | 0.0087 |
| 3494.2 | A | 0.0394 | 3.737 | -0.0002 | 0.0007 |
| 3501.7 | A | 0.0129 | 4.986 | 0.0000 | 0.0004 |
| 3515.1 | A | 0.1147 | 3.928 | 0.0016 | 0.0018 |
| 3526.1 | A | 0.1161 | 6.038 | 0.0000 | 0.0029 |

Together with the electrons' part, the tensor at zero strain is:

```
-0.012  -0.041   0.470
 0.030   0.024   0.157
-0.022  -0.006   0.555
 0.752   0.731  -0.001
 0.242   0.308  -0.008
-0.002   0.005   0.380
```

So r₄₁ is 0.090 from the electrons plus 0.662 from the ions, or 0.752 pm/V. The estimate for d gives an error under 0.001, an error of 0.0131 Å² in each atom's Raman slopes 0.023, the tests of the frequencies 0.004 and the error of ε∞ 0.003, which is 0.024 in quadrature. A slow field also strains the crystal, which adds a part that isn't included. The light's frequency is taken as zero.

The error bars are numerical, and rounded up. They leave out the functional's own error, which is usually the larger, and all effects of temperature.
